# A search for the first reaction for F1-1: Ga2Ir3Pb3O12

Its self-consistent runs, the preliminary ones and those for corrections included. Energies and band edges depend on the cutoff and k-points, and different programs and functionals share no zero
| Program | Functional | Cutoff (eV) | Cell | Å³/atom | k-points | Energy (eV) | Pressure (GPa) | Largest force (eV/Å) |
| --- | --- | --- | --- | --- | --- | --- | --- | --- |
| VASP | r2scan+rvv10 (spin) | 500 | Ga4O6 | 10.505 | 20 | −99.73095 |  | 0.1002 |
| VASP | r2scan+rvv10 | 600 | Ga4O6 | 10.472 | 13 | −99.74657 | 0.013 | 0.0109 |
| VASP | r2scan+rvv10 | 600 | Ga4O6 | 10.472 | 58 | −99.75135 | 0.030 | 0.0109 |
| VASP | r2scan+rvv10 (spin) | 500 | Pb2O2 | 21.230 | 15 | −127.69111 |  | 0.1246 |
| VASP | r2scan+rvv10 | 600 | Pb2O2 | 19.862 | 9 | −127.71699 | 0.053 | 0.0000 |
| VASP | r2scan+rvv10 | 600 | Pb2O2 | 19.862 | 39 | −127.71954 | 0.024 | 0.0107 |
| VASP | r2scan+rvv10 (spin) | 500 | Ir4O13Pb4 | 12.947 | 3 | −532.26070 |  | 0.1254 |
| VASP | r2scan+rvv10 | 600 | Ir4O13Pb4 | 12.829 | 4 | −532.34025 | 0.008 | 0.0114 |
| VASP | r2scan+rvv10 (spin) | 500 | Ir4O13Pb4 | 12.829 | 8 | −532.23381 |  | 0.2208 |
| VASP | r2scan+rvv10 | 500 | Ir4O13Pb4 | 12.829 | 8 | −532.23381 |  | 0.2186 |
| VASP | r2scan+rvv10 (spin) | 500 | Ir4O13Pb4 | 12.829 | 13 | −532.23249 |  | 0.2199 |
| VASP | r2scan+rvv10 | 600 | Ir4O13Pb4 | 12.829 | 16 | −532.28317 | −0.235 | 0.1901 |
| VASP | r2scan+rvv10 | 600 | Ir4O13Pb4 | 12.757 | 16 | −532.30745 | −0.040 | 0.0083 |
| VASP | r2scan+rvv10 | 600 | C1O2 | 650.000 | 1 | −25.19197 | −0.000 | 0.0070 |
| VASP | r2scan+rvv10 | 600 | C1O2 | 650.000 | 1 | −25.19196 | −0.000 | 0.0071 |
| VASP | r2scan+rvv10 (spin) | 500 | C4O8 | 17.268 | 4 | −101.83379 |  | 0.3835 |
| VASP | r2scan+rvv10 | 600 | C4O8 | 13.412 | 4 | −102.13508 | −0.073 | 0.0234 |
| VASP | r2scan+rvv10 | 600 | C4O8 | 13.446 | 4 | −102.13466 | −0.009 | 0.0005 |
| VASP | r2scan+rvv10 | 600 | C4O8 | 13.446 | 15 | −102.13500 | −0.185 | 0.0004 |
| VASP | r2scan+rvv10 (spin) | 500 | C4O8 | 14.733 | 6 | −102.00402 |  | 0.3249 |
| VASP | r2scan+rvv10 | 600 | C4O8 | 13.441 | 4 | −102.13432 | −0.039 | 0.0099 |
| VASP | r2scan+rvv10 | 600 | C4O8 | 13.441 | 15 | −102.13514 | −0.208 | 0.0097 |
| VASP | r2scan+rvv10 (spin) | 500 | C2O4 | 14.759 | 18 | −50.96311 |  | 0.3321 |
| VASP | r2scan+rvv10 | 600 | C2O4 | 13.429 | 15 | −51.01568 | −0.078 | 0.0307 |
| VASP | r2scan+rvv10 | 600 | C2O4 | 13.429 | 60 | −51.01582 | −0.233 | 0.0301 |
| VASP | r2scan+rvv10 (spin) | 500 | Ir2O4 | 10.664 | 15 | −134.28902 |  | 0.1176 |
| VASP | r2scan+rvv10 | 600 | Ir2O4 | 10.547 | 24 | −134.25756 | −0.001 | 0.0048 |
| VASP | r2scan+rvv10 (spin) | 500 | Ir2O4 | 10.547 | 30 | −134.26945 |  | 0.0255 |
| VASP | r2scan+rvv10 | 500 | Ir2O4 | 10.547 | 30 | −134.26822 |  | 0.0537 |
| VASP | r2scan+rvv10 (spin) | 500 | Ir2O4 | 10.547 | 30 | −134.26822 |  | 0.0532 |
| VASP | r2scan+rvv10 (spin) | 500 | Ir4O8 | 10.547 | 33 | −268.55210 |  | 0.0338 |
| VASP | r2scan+rvv10 | 500 | Ir2O4 | 10.547 | 33 | −134.27674 |  | 0.0377 |
| VASP | r2scan+rvv10 (spin) | 600 | Ir2O4 | 10.547 | 84 | −134.27551 | −0.058 | 0.0197 |
| VASP | r2scan+rvv10 (spin) | 600 | Ir2O4 | 10.547 | 84 | −134.27551 | −0.063 | 0.0197 |
| VASP | r2scan+rvv10 (spin) | 500 | Pb4C4O12 | 13.614 | 10 | −361.38437 |  | 0.2284 |
| VASP | r2scan+rvv10 | 600 | Pb4C4O12 | 13.218 | 8 | −361.49180 | 0.050 | 0.0084 |
| VASP | r2scan+rvv10 | 600 | Pb4C4O12 | 13.218 | 24 | −361.49239 | −0.048 | 0.0096 |
| VASP | r2scan+rvv10 (spin) | 500 | Pb4C4O12 | 13.631 | 11 | −361.32243 |  | 0.4361 |
| VASP | r2scan+rvv10 | 600 | Pb4C4O12 | 13.221 | 7 | −361.49121 | 0.062 | 0.0114 |
| VASP | r2scan+rvv10 | 600 | Pb4C4O12 | 13.221 | 30 | −361.49256 | −0.052 | 0.0129 |
| VASP | r2scan+rvv10 (spin) | 500 | Pb8C4O16 | 16.262 | 6 | −617.17273 |  | 0.2200 |
| VASP | r2scan+rvv10 | 600 | Pb8C4O16 | 15.207 | 6 | −617.40590 | 0.062 | 0.0239 |
| VASP | r2scan+rvv10 | 600 | Pb8C4O16 | 15.207 | 16 | −617.41469 | −0.037 | 0.0206 |
| VASP | r2scan+rvv10 (spin) | 500 | Ir4Pb4O14 | 12.427 | 3 | −538.73867 |  | 0.0509 |
| VASP | r2scan+rvv10 | 600 | Ir4Pb4O14 | 12.234 | 3 | −538.78381 | −0.120 | 0.0265 |
| VASP | r2scan+rvv10 | 600 | Ir4Pb4O14 | 12.234 | 8 | −538.82442 | −0.092 | 0.0036 |
| VASP | r2scan+rvv10 | 600 | Ir4Pb4O14 | 12.234 | 8 | −538.82444 | −0.107 | 0.0037 |
